# The linear electro-optic effect: Si3SnGeO9, polymorph F1

The nominal charges in Si3SnGeO9 are Si +4, Sn +2, Ge +4 and O -2.

## Ordering F1-28 (P1)

It stands for 66% of the polymorph at 300 K. Its modes are its own, so what follows isn't averaged with other orderings.

The modes are from r²SCAN+rVV10, and the response to a field from r²SCAN, in our DFT code.

A field changes the inverse of ε∞ by r times the field, which is the linear electro-optic effect. In a field too fast for the crystal to change its shape, r has two parts. The electrons' is −4d/n⁴ along a principal axis, from the second-harmonic tensor d that was calculated with the piezoelectricity. In pm/V, with the light's pairs xx, yy, zz, yz, xz and xy as rows and the field along x, y and z as columns, it is:

```
 0.016   0.010  -0.059
 0.066   0.005  -0.044
-0.010   0.032  -0.015
 0.000  -0.045   0.031
-0.059   0.000  -0.010
 0.011   0.066   0.001
```

The ions' part comes from modes that both carry a dipole p and have a Raman tensor R. A field E moves the mode by p·E/ω², which changes ε∞ by 4πR/V times that. The dipoles and tensors are those calculated for the infrared and Raman spectra. Each mode gives the following to r₆₂, the largest entry of the whole, and to its own largest entry, in pm/V:

| cm⁻¹ | Symmetry | Size of p (e/√amu) | Size of R (Å²/√amu) | To r₆₂ | Its largest |
| --- | --- | --- | --- | --- | --- |
| 31.7 | A | 0.0040 | 0.026 | 0.0012 | 0.0027 |
| 38.1 | A | 0.0112 | 0.065 | 0.0106 | 0.0106 |
| 42.9 | A | 0.0161 | 0.135 | 0.0106 | 0.0362 |
| 43.4 | A | 0.0233 | 0.079 | -0.0129 | 0.0240 |
| 47.3 | A | 0.0137 | 0.471 | 0.0473 | 0.0588 |
| 52.1 | A | 0.0034 | 0.165 | -0.0044 | 0.0058 |
| 56.5 | A | 0.0222 | 0.148 | 0.0026 | 0.0333 |
| 61.5 | A | 0.0162 | 0.098 | 0.0030 | 0.0099 |
| 66.3 | A | 0.1283 | 0.095 | 0.0761 | 0.0761 |
| 68.4 | A | 0.0379 | 0.250 | 0.0486 | 0.0486 |
| 72.5 | A | 0.2217 | 0.174 | -0.1134 | 0.2313 |
| 74.0 | A | 0.0359 | 0.803 | 0.0897 | 0.1880 |
| 75.6 | A | 0.0450 | 0.076 | -0.0074 | 0.0200 |
| 83.8 | A | 0.0531 | 0.123 | -0.0019 | 0.0298 |
| 88.5 | A | 0.0110 | 0.349 | -0.0033 | 0.0103 |
| 90.6 | A | 0.0310 | 0.415 | -0.0259 | 0.0344 |
| 94.9 | A | 0.0250 | 0.581 | -0.0030 | 0.0430 |
| 103.2 | A | 0.2115 | 0.088 | 0.0092 | 0.0414 |
| 106.6 | A | 0.0602 | 0.111 | 0.0070 | 0.0141 |
| 109.8 | A | 0.0574 | 0.076 | -0.0016 | 0.0095 |
| 114.7 | A | 0.1837 | 0.393 | -0.0003 | 0.1652 |
| 121.5 | A | 0.0865 | 0.174 | 0.0143 | 0.0251 |
| 122.3 | A | 0.2322 | 0.369 | 0.0013 | 0.1746 |
| 126.7 | A | 0.0896 | 0.274 | 0.0060 | 0.0409 |
| 134.0 | A | 0.1112 | 0.940 | -0.0008 | 0.1730 |
| 138.3 | A | 0.0349 | 0.510 | 0.0001 | 0.0238 |
| 140.7 | A | 0.3277 | 0.182 | 0.0258 | 0.0792 |
| 144.4 | A | 0.0487 | 0.146 | -0.0039 | 0.0083 |
| 149.2 | A | 0.1590 | 0.205 | -0.0036 | 0.0539 |
| 150.8 | A | 0.1422 | 0.244 | -0.0049 | 0.0498 |
| 153.1 | A | 0.1071 | 0.292 | 0.0009 | 0.0394 |
| 164.0 | A | 0.0364 | 0.845 | 0.0081 | 0.0323 |
| 165.2 | A | 0.1005 | 0.609 | 0.0024 | 0.0678 |
| 166.4 | A | 0.0795 | 0.417 | 0.0104 | 0.0277 |
| 170.0 | A | 0.2081 | 0.370 | -0.0196 | 0.0847 |
| 173.3 | A | 0.0609 | 0.410 | -0.0157 | 0.0173 |
| 174.3 | A | 0.1312 | 0.175 | 0.0053 | 0.0189 |
| 181.3 | A | 0.0655 | 0.311 | -0.0010 | 0.0215 |
| 189.9 | A | 0.1279 | 0.099 | 0.0050 | 0.0076 |
| 196.2 | A | 0.0467 | 0.222 | 0.0009 | 0.0088 |
| 214.5 | A | 0.2385 | 0.493 | -0.0112 | 0.0816 |
| 216.3 | A | 0.0530 | 0.550 | 0.0096 | 0.0170 |
| 218.0 | A | 0.0774 | 0.414 | 0.0048 | 0.0182 |
| 228.8 | A | 0.1271 | 0.723 | -0.0073 | 0.0457 |
| 232.3 | A | 0.3200 | 0.225 | 0.0068 | 0.0326 |
| 236.9 | A | 0.1730 | 0.171 | 0.0025 | 0.0193 |
| 240.1 | A | 0.0641 | 0.538 | 0.0027 | 0.0243 |
| 242.5 | A | 0.4363 | 0.120 | 0.0055 | 0.0198 |
| 251.5 | A | 0.2871 | 0.259 | -0.0080 | 0.0412 |
| 254.5 | A | 0.2000 | 0.419 | 0.0022 | 0.0465 |
| 258.3 | A | 0.5397 | 0.367 | 0.0162 | 0.0803 |
| 263.9 | A | 0.2974 | 0.350 | -0.0014 | 0.0686 |
| 267.3 | A | 0.3428 | 0.651 | 0.0295 | 0.0836 |
| 271.6 | A | 0.2236 | 0.237 | -0.0042 | 0.0177 |
| 278.6 | A | 0.1105 | 0.401 | 0.0042 | 0.0118 |
| 283.9 | A | 0.1488 | 0.445 | 0.0023 | 0.0334 |
| 289.0 | A | 0.1799 | 0.835 | 0.0046 | 0.0463 |
| 292.0 | A | 0.1153 | 0.563 | -0.0015 | 0.0260 |
| 293.4 | A | 0.1506 | 1.472 | 0.0117 | 0.0692 |
| 304.3 | A | 0.2153 | 0.333 | 0.0106 | 0.0155 |
| 305.9 | A | 0.1232 | 0.533 | -0.0024 | 0.0188 |
| 311.2 | A | 0.3118 | 0.311 | 0.0018 | 0.0315 |
| 316.4 | A | 0.1782 | 0.592 | -0.0004 | 0.0414 |
| 322.3 | A | 0.1514 | 0.454 | 0.0042 | 0.0247 |
| 328.5 | A | 0.2201 | 0.560 | 0.0057 | 0.0313 |
| 333.1 | A | 0.3077 | 0.239 | 0.0054 | 0.0133 |
| 337.1 | A | 0.2723 | 0.691 | -0.0221 | 0.0521 |
| 339.1 | A | 0.3485 | 0.180 | 0.0006 | 0.0161 |
| 343.4 | A | 0.3146 | 1.031 | -0.0074 | 0.0963 |
| 350.1 | A | 0.3015 | 0.302 | 0.0018 | 0.0201 |
| 354.4 | A | 0.1168 | 0.387 | 0.0019 | 0.0084 |
| 361.8 | A | 0.1338 | 0.570 | -0.0054 | 0.0148 |
| 365.1 | A | 0.3312 | 0.315 | 0.0031 | 0.0204 |
| 371.8 | A | 0.1707 | 0.362 | 0.0039 | 0.0152 |
| 377.7 | A | 0.1086 | 0.253 | 0.0021 | 0.0057 |
| 382.4 | A | 0.2252 | 1.664 | 0.0061 | 0.0727 |
| 385.9 | A | 0.7374 | 0.919 | 0.0123 | 0.1487 |
| 391.8 | A | 0.2006 | 0.671 | 0.0100 | 0.0244 |
| 394.9 | A | 0.4323 | 0.892 | -0.0131 | 0.0863 |
| 398.0 | A | 0.1839 | 0.431 | -0.0040 | 0.0105 |
| 401.2 | A | 0.4038 | 0.348 | -0.0033 | 0.0301 |
| 402.6 | A | 0.2307 | 0.509 | -0.0106 | 0.0251 |
| 408.9 | A | 0.3102 | 0.269 | 0.0058 | 0.0151 |
| 414.9 | A | 0.3282 | 0.567 | -0.0013 | 0.0337 |
| 419.4 | A | 0.3598 | 0.486 | -0.0037 | 0.0245 |
| 421.5 | A | 0.2382 | 0.289 | -0.0030 | 0.0115 |
| 425.2 | A | 0.7309 | 0.921 | 0.0004 | 0.1307 |
| 426.6 | A | 0.2058 | 0.464 | -0.0119 | 0.0139 |
| 428.3 | A | 0.2724 | 0.513 | 0.0058 | 0.0132 |
| 434.1 | A | 0.5018 | 0.917 | -0.0144 | 0.0988 |
| 439.5 | A | 0.4763 | 1.200 | 0.0084 | 0.0925 |
| 443.6 | A | 0.4489 | 1.829 | 0.0129 | 0.1057 |
| 448.1 | A | 0.2960 | 0.284 | -0.0017 | 0.0121 |
| 451.8 | A | 0.6302 | 1.225 | -0.0057 | 0.1166 |
| 453.7 | A | 0.4709 | 0.932 | -0.0186 | 0.0481 |
| 460.7 | A | 0.4777 | 1.808 | -0.0010 | 0.1207 |
| 465.6 | A | 0.3056 | 0.870 | 0.0040 | 0.0297 |
| 469.0 | A | 1.2285 | 0.737 | 0.0177 | 0.1260 |
| 477.3 | A | 0.8234 | 0.572 | -0.0065 | 0.0664 |
| 482.8 | A | 0.4863 | 1.300 | 0.0176 | 0.0841 |
| 494.5 | A | 0.2073 | 1.034 | 0.0003 | 0.0280 |
| 502.6 | A | 0.4405 | 0.633 | -0.0270 | 0.0270 |
| 523.6 | A | 0.4177 | 1.714 | 0.0056 | 0.0721 |
| 540.8 | A | 0.4018 | 1.548 | 0.0060 | 0.0484 |
| 545.5 | A | 0.8730 | 0.567 | -0.0003 | 0.0500 |
| 550.7 | A | 0.4402 | 0.192 | -0.0003 | 0.0086 |
| 557.1 | A | 0.4174 | 0.577 | 0.0008 | 0.0342 |
| 568.3 | A | 0.1821 | 0.970 | -0.0031 | 0.0158 |
| 597.1 | A | 0.5384 | 0.946 | -0.0155 | 0.0268 |
| 601.7 | A | 0.2394 | 0.187 | -0.0006 | 0.0030 |
| 615.1 | A | 0.1685 | 0.789 | 0.0002 | 0.0148 |
| 630.6 | A | 0.0885 | 1.201 | -0.0039 | 0.0054 |
| 649.4 | A | 0.2991 | 0.409 | 0.0001 | 0.0085 |
| 662.2 | A | 0.2932 | 0.505 | -0.0003 | 0.0100 |
| 665.0 | A | 0.4292 | 0.928 | -0.0185 | 0.0311 |
| 680.8 | A | 0.5161 | 1.174 | 0.0257 | 0.0257 |
| 697.2 | A | 0.2919 | 0.359 | 0.0028 | 0.0040 |
| 727.5 | A | 0.1404 | 0.645 | -0.0013 | 0.0064 |
| 740.0 | A | 0.8475 | 0.346 | 0.0024 | 0.0143 |
| 743.6 | A | 0.2081 | 0.463 | -0.0003 | 0.0057 |
| 750.3 | A | 0.4596 | 0.500 | 0.0004 | 0.0145 |
| 757.4 | A | 0.1374 | 0.562 | -0.0009 | 0.0031 |
| 777.1 | A | 0.3778 | 0.570 | 0.0040 | 0.0070 |
| 787.8 | A | 1.0081 | 0.803 | -0.0039 | 0.0415 |
| 792.1 | A | 0.6942 | 0.834 | 0.0068 | 0.0182 |
| 797.9 | A | 0.2275 | 0.630 | -0.0004 | 0.0072 |
| 800.5 | A | 0.4614 | 0.590 | 0.0020 | 0.0115 |
| 804.3 | A | 0.4691 | 1.113 | -0.0037 | 0.0194 |
| 810.9 | A | 0.1512 | 0.724 | -0.0006 | 0.0037 |
| 816.2 | A | 0.3911 | 0.330 | -0.0049 | 0.0058 |
| 844.1 | A | 0.8357 | 0.442 | -0.0018 | 0.0170 |
| 868.7 | A | 0.8592 | 1.182 | -0.0108 | 0.0199 |
| 889.8 | A | 0.8475 | 0.807 | -0.0090 | 0.0250 |
| 920.2 | A | 1.5643 | 0.570 | 0.0017 | 0.0289 |
| 941.3 | A | 0.5002 | 0.306 | 0.0000 | 0.0037 |
| 942.9 | A | 1.0305 | 0.777 | -0.0008 | 0.0218 |
| 949.5 | A | 0.7984 | 0.630 | 0.0038 | 0.0173 |
| 956.2 | A | 0.4752 | 1.194 | -0.0052 | 0.0157 |
| 967.7 | A | 0.4834 | 0.513 | -0.0025 | 0.0066 |
| 981.1 | A | 1.1069 | 0.424 | 0.0034 | 0.0110 |
| 993.0 | A | 1.1294 | 0.423 | 0.0022 | 0.0144 |
| 999.9 | A | 1.1220 | 0.398 | 0.0000 | 0.0112 |
| 1006.3 | A | 1.1517 | 0.530 | -0.0031 | 0.0167 |
| 1014.4 | A | 1.1467 | 0.619 | 0.0000 | 0.0172 |
| 1017.7 | A | 1.0287 | 0.449 | 0.0009 | 0.0114 |
| 1033.2 | A | 1.7930 | 0.931 | 0.0032 | 0.0527 |
| 1038.5 | A | 0.5595 | 0.939 | -0.0017 | 0.0129 |
| 1041.8 | A | 1.1569 | 0.235 | 0.0021 | 0.0080 |
| 1043.4 | A | 0.4923 | 0.355 | 0.0002 | 0.0043 |
| 1052.6 | A | 1.1155 | 0.243 | 0.0001 | 0.0080 |
| 1056.2 | A | 1.2799 | 0.647 | 0.0058 | 0.0263 |
| 1058.1 | A | 1.1414 | 0.601 | -0.0031 | 0.0199 |
| 1068.2 | A | 0.7516 | 0.448 | 0.0058 | 0.0066 |
| 1070.2 | A | 0.1017 | 0.425 | 0.0001 | 0.0011 |
| 1079.9 | A | 0.6320 | 0.368 | 0.0002 | 0.0052 |
| 1087.4 | A | 0.3130 | 0.756 | -0.0013 | 0.0053 |
| 1091.1 | A | 1.3466 | 0.240 | 0.0034 | 0.0053 |
| 1108.9 | A | 0.2442 | 1.746 | -0.0004 | 0.0085 |
| 1119.4 | A | 0.3676 | 0.372 | 0.0000 | 0.0037 |
| 1123.0 | A | 0.2851 | 0.228 | -0.0001 | 0.0013 |
| 1130.2 | A | 0.5729 | 0.458 | 0.0039 | 0.0054 |
| 1145.5 | A | 0.6794 | 0.440 | -0.0059 | 0.0059 |
| 1156.1 | A | 0.3512 | 0.634 | 0.0011 | 0.0046 |
| 1171.1 | A | 0.4058 | 0.380 | 0.0017 | 0.0022 |
| 1199.0 | A | 1.1099 | 0.116 | -0.0004 | 0.0025 |

Together with the electrons' part, the tensor at zero strain is:

```
-0.001  -0.050   0.009
 0.166   0.216  -0.037
-0.032   0.142  -0.152
 0.023  -0.013   0.076
-0.055  -0.075  -0.055
-0.120   0.269   0.034
```

So r₆₂ is 0.066 from the electrons plus 0.203 from the ions, or 0.269 pm/V. The estimate for d gives an error under 0.001, an error of 0.0102 Å² in each atom's Raman slopes 0.005, the tests of the frequencies 0.001 and the error of ε∞ 0.001, which is 0.006 in quadrature. A slow field also strains the crystal, which adds a part that isn't included. The light's frequency is taken as zero.

The error bars are numerical, and rounded up. They leave out the functional's own error, which is usually the larger, and all effects of temperature.

## Ordering F1-127 (P1)

It stands for 13% of the polymorph at 300 K. Its modes are its own, so what follows isn't averaged with other orderings.

The modes are from r²SCAN+rVV10, and the response to a field from r²SCAN, in our DFT code.

A field changes the inverse of ε∞ by r times the field, which is the linear electro-optic effect. In a field too fast for the crystal to change its shape, r has two parts. The electrons' is −4d/n⁴ along a principal axis, from the second-harmonic tensor d that was calculated with the piezoelectricity. In pm/V, with the light's pairs xx, yy, zz, yz, xz and xy as rows and the field along x, y and z as columns, it is:

```
 0.086  -0.069   0.028
 0.017   0.049   0.027
 0.079   0.016  -0.156
-0.041   0.028   0.014
 0.028  -0.041   0.077
-0.069   0.016  -0.040
```

The ions' part comes from modes that both carry a dipole p and have a Raman tensor R. A field E moves the mode by p·E/ω², which changes ε∞ by 4πR/V times that. The dipoles and tensors are those calculated for the infrared and Raman spectra. Each mode gives the following to r₃₃, the largest entry of the whole, and to its own largest entry, in pm/V:

| cm⁻¹ | Symmetry | Size of p (e/√amu) | Size of R (Å²/√amu) | To r₃₃ | Its largest |
| --- | --- | --- | --- | --- | --- |
| 31.2 | A | 0.0037 | 0.026 | 0.0000 | 0.0030 |
| 38.0 | A | 0.0069 | 0.065 | 0.0006 | 0.0070 |
| 42.4 | A | 0.0146 | 0.063 | 0.0002 | 0.0185 |
| 44.5 | A | 0.0093 | 0.170 | -0.0076 | 0.0178 |
| 47.4 | A | 0.0094 | 0.453 | -0.0004 | 0.0438 |
| 52.6 | A | 0.0194 | 0.151 | 0.0010 | 0.0369 |
| 55.4 | A | 0.0162 | 0.154 | 0.0012 | 0.0254 |
| 59.8 | A | 0.0259 | 0.071 | 0.0009 | 0.0087 |
| 65.1 | A | 0.1057 | 0.140 | 0.0189 | 0.0760 |
| 68.7 | A | 0.0483 | 0.071 | 0.0005 | 0.0130 |
| 71.4 | A | 0.1810 | 0.547 | -0.0189 | 0.6375 |
| 74.6 | A | 0.1423 | 0.665 | 0.0106 | 0.6323 |
| 76.3 | A | 0.1014 | 0.088 | -0.0030 | 0.0541 |
| 84.4 | A | 0.0215 | 0.080 | -0.0028 | 0.0052 |
| 88.9 | A | 0.0112 | 0.451 | -0.0059 | 0.0129 |
| 91.3 | A | 0.0505 | 0.134 | 0.0018 | 0.0207 |
| 93.5 | A | 0.0233 | 0.617 | 0.0017 | 0.0442 |
| 101.7 | A | 0.1781 | 0.092 | 0.0033 | 0.0347 |
| 107.5 | A | 0.0854 | 0.114 | 0.0048 | 0.0237 |
| 111.0 | A | 0.1201 | 0.092 | -0.0057 | 0.0207 |
| 117.3 | A | 0.1712 | 0.302 | 0.0640 | 0.0876 |
| 121.8 | A | 0.2200 | 0.390 | -0.1949 | 0.1949 |
| 123.2 | A | 0.0727 | 0.360 | 0.0426 | 0.0426 |
| 124.5 | A | 0.1706 | 0.076 | -0.0246 | 0.0246 |
| 133.4 | A | 0.1642 | 0.900 | -0.1241 | 0.2432 |
| 136.8 | A | 0.0724 | 0.479 | 0.0033 | 0.0542 |
| 141.3 | A | 0.1254 | 0.245 | -0.0489 | 0.0489 |
| 145.4 | A | 0.2972 | 0.389 | 0.1132 | 0.1702 |
| 148.5 | A | 0.1037 | 0.222 | 0.0317 | 0.0357 |
| 151.7 | A | 0.1069 | 0.387 | 0.0377 | 0.0461 |
| 158.2 | A | 0.0325 | 0.364 | -0.0139 | 0.0151 |
| 160.9 | A | 0.1001 | 0.537 | -0.0266 | 0.0573 |
| 164.4 | A | 0.0696 | 0.412 | -0.0406 | 0.0406 |
| 167.8 | A | 0.1039 | 0.789 | -0.0470 | 0.0773 |
| 168.3 | A | 0.1538 | 0.266 | 0.0299 | 0.0303 |
| 170.9 | A | 0.1070 | 0.186 | 0.0204 | 0.0204 |
| 173.8 | A | 0.0827 | 0.434 | -0.0352 | 0.0352 |
| 182.6 | A | 0.1308 | 0.328 | 0.0027 | 0.0558 |
| 192.5 | A | 0.1052 | 0.244 | -0.0131 | 0.0161 |
| 199.4 | A | 0.1336 | 0.488 | -0.0214 | 0.0532 |
| 206.9 | A | 0.0520 | 0.349 | -0.0034 | 0.0173 |
| 216.9 | A | 0.0926 | 0.127 | 0.0010 | 0.0051 |
| 225.3 | A | 0.3569 | 0.506 | -0.0127 | 0.1112 |
| 227.3 | A | 0.1636 | 0.702 | -0.0004 | 0.0696 |
| 230.8 | A | 0.2217 | 0.168 | 0.0017 | 0.0118 |
| 233.8 | A | 0.1046 | 0.180 | -0.0090 | 0.0090 |
| 238.2 | A | 0.3330 | 0.314 | -0.0198 | 0.0575 |
| 242.9 | A | 0.2772 | 0.442 | -0.0081 | 0.0502 |
| 249.3 | A | 0.2597 | 0.557 | 0.0204 | 0.0807 |
| 255.7 | A | 0.1404 | 0.493 | 0.0060 | 0.0342 |
| 260.0 | A | 0.3698 | 0.390 | -0.0169 | 0.0352 |
| 263.6 | A | 0.3897 | 0.655 | -0.0150 | 0.1451 |
| 266.0 | A | 0.1756 | 0.393 | 0.0040 | 0.0373 |
| 270.4 | A | 0.2062 | 0.723 | 0.0038 | 0.0809 |
| 281.6 | A | 0.4024 | 0.421 | 0.0498 | 0.0725 |
| 284.6 | A | 0.3724 | 0.123 | 0.0138 | 0.0138 |
| 291.8 | A | 0.1343 | 0.822 | -0.0098 | 0.0458 |
| 293.8 | A | 0.1610 | 1.040 | 0.0023 | 0.0515 |
| 297.4 | A | 0.2332 | 0.603 | 0.0293 | 0.0389 |
| 308.7 | A | 0.1811 | 0.636 | -0.0327 | 0.0435 |
| 310.6 | A | 0.3001 | 0.496 | -0.0071 | 0.0569 |
| 314.1 | A | 0.2421 | 0.606 | 0.0019 | 0.0561 |
| 319.9 | A | 0.4118 | 0.370 | 0.0081 | 0.0405 |
| 326.5 | A | 0.2812 | 0.265 | -0.0061 | 0.0178 |
| 330.9 | A | 0.0900 | 0.698 | -0.0006 | 0.0226 |
| 334.5 | A | 0.1734 | 0.380 | -0.0027 | 0.0117 |
| 336.0 | A | 0.3050 | 0.642 | -0.0153 | 0.0536 |
| 342.9 | A | 0.2648 | 0.631 | 0.0098 | 0.0415 |
| 346.9 | A | 0.3528 | 0.997 | -0.0336 | 0.0963 |
| 355.4 | A | 0.2413 | 0.398 | 0.0079 | 0.0190 |
| 360.1 | A | 0.2289 | 0.355 | -0.0087 | 0.0227 |
| 365.6 | A | 0.1706 | 0.361 | 0.0037 | 0.0177 |
| 367.9 | A | 0.3759 | 0.574 | -0.0045 | 0.0486 |
| 369.3 | A | 0.3262 | 0.722 | -0.0189 | 0.0505 |
| 372.0 | A | 0.0684 | 0.820 | -0.0074 | 0.0114 |
| 378.7 | A | 0.2328 | 1.625 | 0.0525 | 0.0835 |
| 380.8 | A | 0.2952 | 0.384 | -0.0132 | 0.0236 |
| 384.3 | A | 0.0951 | 0.572 | -0.0009 | 0.0098 |
| 390.9 | A | 0.1734 | 0.241 | 0.0014 | 0.0076 |
| 395.3 | A | 0.3438 | 0.643 | -0.0028 | 0.0334 |
| 404.2 | A | 0.2645 | 0.621 | -0.0033 | 0.0363 |
| 407.3 | A | 0.2613 | 0.192 | 0.0014 | 0.0079 |
| 411.6 | A | 0.1386 | 0.369 | 0.0020 | 0.0086 |
| 416.4 | A | 0.6356 | 1.519 | 0.0660 | 0.1563 |
| 418.0 | A | 0.4184 | 0.742 | 0.0141 | 0.0510 |
| 422.7 | A | 0.0705 | 0.479 | -0.0042 | 0.0042 |
| 423.1 | A | 0.2986 | 0.370 | 0.0035 | 0.0218 |
| 426.9 | A | 0.5671 | 0.672 | -0.0481 | 0.0729 |
| 429.4 | A | 0.8129 | 0.545 | 0.0310 | 0.0439 |
| 431.5 | A | 0.5285 | 0.359 | -0.0312 | 0.0312 |
| 435.7 | A | 0.3478 | 0.678 | -0.0141 | 0.0306 |
| 438.0 | A | 0.4607 | 0.308 | 0.0032 | 0.0222 |
| 442.0 | A | 0.4217 | 0.141 | -0.0004 | 0.0084 |
| 443.3 | A | 0.7414 | 0.318 | 0.0115 | 0.0365 |
| 454.6 | A | 0.5826 | 2.707 | -0.1691 | 0.1727 |
| 457.9 | A | 0.4303 | 0.283 | 0.0020 | 0.0144 |
| 467.9 | A | 0.9557 | 0.355 | 0.0000 | 0.0399 |
| 473.2 | A | 0.7829 | 0.424 | 0.0103 | 0.0462 |
| 475.1 | A | 0.6544 | 1.753 | -0.0115 | 0.1744 |
| 482.6 | A | 0.4237 | 1.323 | 0.0726 | 0.0726 |
| 495.9 | A | 0.3901 | 0.936 | -0.0355 | 0.0585 |
| 497.4 | A | 0.1700 | 0.275 | -0.0006 | 0.0057 |
| 512.7 | A | 0.2442 | 1.759 | 0.0470 | 0.0520 |
| 540.0 | A | 0.5684 | 1.313 | 0.0462 | 0.0706 |
| 542.6 | A | 0.5574 | 0.748 | 0.0099 | 0.0446 |
| 552.7 | A | 0.3247 | 1.186 | -0.0505 | 0.0505 |
| 557.7 | A | 0.3132 | 0.624 | 0.0144 | 0.0290 |
| 583.1 | A | 0.2642 | 0.806 | -0.0034 | 0.0253 |
| 589.4 | A | 0.0836 | 0.640 | -0.0009 | 0.0062 |
| 626.8 | A | 0.3305 | 0.458 | -0.0055 | 0.0090 |
| 647.7 | A | 0.3931 | 0.299 | -0.0098 | 0.0098 |
| 649.3 | A | 0.2827 | 0.376 | 0.0006 | 0.0055 |
| 655.7 | A | 0.3552 | 0.580 | 0.0020 | 0.0172 |
| 670.2 | A | 0.9721 | 0.881 | -0.0477 | 0.0481 |
| 672.5 | A | 0.2313 | 1.157 | 0.0061 | 0.0114 |
| 680.3 | A | 0.3877 | 0.960 | 0.0011 | 0.0201 |
| 685.8 | A | 0.1940 | 1.091 | 0.0038 | 0.0083 |
| 688.0 | A | 0.3891 | 0.743 | -0.0076 | 0.0165 |
| 697.8 | A | 0.2610 | 0.813 | 0.0009 | 0.0143 |
| 733.9 | A | 0.0683 | 0.476 | -0.0027 | 0.0027 |
| 750.6 | A | 0.5886 | 0.602 | -0.0102 | 0.0165 |
| 752.2 | A | 0.1207 | 0.062 | 0.0001 | 0.0004 |
| 775.1 | A | 0.7496 | 0.643 | 0.0101 | 0.0190 |
| 778.0 | A | 0.5098 | 0.371 | 0.0133 | 0.0133 |
| 785.4 | A | 0.4866 | 0.769 | 0.0099 | 0.0128 |
| 790.7 | A | 0.6410 | 0.908 | 0.0251 | 0.0251 |
| 799.0 | A | 0.1389 | 0.186 | -0.0004 | 0.0009 |
| 802.2 | A | 0.7097 | 0.906 | 0.0017 | 0.0305 |
| 803.8 | A | 0.1928 | 0.403 | 0.0007 | 0.0021 |
| 809.9 | A | 0.2859 | 0.731 | 0.0020 | 0.0087 |
| 883.9 | A | 1.3906 | 1.472 | 0.0588 | 0.0588 |
| 925.1 | A | 1.3998 | 0.906 | -0.0353 | 0.0353 |
| 938.7 | A | 0.8349 | 0.656 | -0.0005 | 0.0151 |
| 940.5 | A | 0.2764 | 0.514 | -0.0024 | 0.0053 |
| 948.4 | A | 0.3930 | 1.063 | 0.0066 | 0.0131 |
| 958.3 | A | 1.0755 | 0.780 | -0.0025 | 0.0233 |
| 959.5 | A | 0.2096 | 0.127 | -0.0002 | 0.0009 |
| 963.0 | A | 1.1585 | 0.426 | -0.0014 | 0.0232 |
| 979.0 | A | 1.1858 | 0.495 | 0.0032 | 0.0136 |
| 982.7 | A | 1.7063 | 0.549 | 0.0067 | 0.0318 |
| 984.3 | A | 0.5799 | 0.147 | 0.0002 | 0.0027 |
| 990.4 | A | 0.7269 | 0.541 | 0.0020 | 0.0075 |
| 1003.1 | A | 0.9572 | 0.550 | -0.0009 | 0.0161 |
| 1012.4 | A | 1.1691 | 0.570 | 0.0001 | 0.0189 |
| 1012.9 | A | 0.2748 | 0.305 | 0.0011 | 0.0020 |
| 1016.4 | A | 0.7149 | 0.424 | 0.0025 | 0.0055 |
| 1019.8 | A | 1.1921 | 0.391 | 0.0000 | 0.0143 |
| 1023.0 | A | 0.9398 | 0.783 | -0.0214 | 0.0214 |
| 1035.1 | A | 1.0522 | 0.552 | -0.0022 | 0.0131 |
| 1037.1 | A | 1.3934 | 0.854 | -0.0143 | 0.0213 |
| 1048.0 | A | 0.9138 | 0.390 | -0.0006 | 0.0085 |
| 1050.6 | A | 0.7531 | 0.836 | -0.0123 | 0.0123 |
| 1060.1 | A | 1.2405 | 0.711 | 0.0047 | 0.0254 |
| 1072.8 | A | 0.7640 | 0.453 | 0.0033 | 0.0094 |
| 1083.7 | A | 0.7693 | 0.594 | -0.0121 | 0.0121 |
| 1090.0 | A | 0.7673 | 0.731 | 0.0051 | 0.0081 |
| 1095.4 | A | 0.5811 | 0.750 | -0.0067 | 0.0093 |
| 1102.9 | A | 0.5241 | 0.999 | -0.0079 | 0.0121 |
| 1110.4 | A | 1.4820 | 0.481 | 0.0101 | 0.0175 |
| 1118.7 | A | 0.7116 | 0.635 | 0.0070 | 0.0114 |
| 1136.1 | A | 0.0615 | 0.286 | 0.0003 | 0.0003 |
| 1148.8 | A | 0.3799 | 0.917 | 0.0019 | 0.0071 |
| 1155.0 | A | 0.5686 | 0.234 | 0.0006 | 0.0032 |
| 1161.5 | A | 0.4416 | 0.652 | -0.0019 | 0.0047 |
| 1180.7 | A | 0.3507 | 0.285 | 0.0023 | 0.0023 |

Together with the electrons' part, the tensor at zero strain is:

```
 0.109  -0.194   0.109
 0.019   0.198   0.090
 0.144  -0.021  -0.482
-0.061   0.051   0.018
 0.110  -0.251   0.144
-0.274   0.219  -0.078
```

So r₃₃ is -0.156 from the electrons plus -0.326 from the ions, or -0.482 pm/V. The estimate for d gives an error of 0.012, an error of 0.729 Å² in each atom's Raman slopes 0.252, the tests of the frequencies 0.002 and the error of ε∞ 0.007, which is 0.253 in quadrature. A slow field also strains the crystal, which adds a part that isn't included. The light's frequency is taken as zero.

The error bars are numerical, and rounded up. They leave out the functional's own error, which is usually the larger, and all effects of temperature.
